# Phonons of Au in DFT: TaVAu2O6

Calculated with VASP (r²SCAN+rVV10) and phonopy.

## The displacements

| Run | Atom | Displacement (Å) | Energy above the undisplaced cell (meV) | Restoring force over displacement (eV/Å²) | Electronic steps |
| --- | --- | --- | --- | --- | --- |
| 1 | Au 1 | −0.0047 −0.0189 −0.0047 | 1.22 | 6.091 | 9 |
| 2 | Au 1 | 0.0047 0.0189 0.0047 | 1.22 | 6.094 | 9 |

## The run that the report quotes

```
DAV:   3    -0.133454512778E+04   -0.17550E-01   -0.38417E-01 22836   0.292E+00    0.127E+00
DAV:   4    -0.133452304022E+04    0.22088E-01   -0.91323E-02 22952   0.197E+00    0.192E-01
DAV:   5    -0.133452383387E+04   -0.79366E-03   -0.37080E-03 22716   0.490E-01    0.103E-01
DAV:   6    -0.133452396794E+04   -0.13407E-03   -0.25777E-04 24102   0.111E-01    0.311E-02
DAV:   7    -0.133452399793E+04   -0.29986E-04   -0.23279E-05 20782   0.275E-02    0.122E-02
DAV:   8    -0.133452400115E+04   -0.32234E-05   -0.11940E-06  8862   0.110E-02    0.794E-03
DAV:   9    -0.133452400155E+04   -0.39671E-06   -0.10146E-06  8118   0.673E-03
   1 F= -.13345240E+04 E0= -.13345023E+04  d E =-.434809E-01
```

```
  FREE ENERGIE OF THE ION-ELECTRON SYSTEM (eV)
  ---------------------------------------------------
  free  energy   TOTEN  =     -1334.52400155 eV

  energy  without entropy=    -1334.48052060  energy(sigma->0) =    -1334.50226107
 POSITION                                       TOTAL-FORCE (eV/Angst)
 -----------------------------------------------------------------------------------
     -2.04666     -8.18666     -2.04666        -0.027500     -0.115530     -0.027500
     -2.05138     -6.15414     -0.00000        -0.001663      0.024067      0.027283
     -2.05138     -4.10276      2.05138        -0.000032     -0.001337     -0.001833
     -2.05138     -2.05138      4.10276        -0.000321      0.000725     -0.000321
     -4.10276     -8.20552      4.10276         0.001790     -0.001129     -0.000009
     -6.15414     -2.05138     -0.00000         0.009799     -0.007248      0.009799
     -6.15414     -0.00000      2.05138        -0.000508     -0.001475      0.001324
     -0.00000     -4.10276      4.10276        -0.001730      0.011741     -0.016764
     -2.05138    -10.25689      4.10276         0.000074      0.006103      0.000074
     -2.05138     -2.05138      0.00000         0.024702      0.021853     -0.002651
     -4.10276     -2.05138      2.05138        -0.001108      0.000166     -0.001108
     -4.10276     -0.00000      4.10276        -0.000917     -0.007403     -0.000020
     -6.15414     -6.15414      4.10276         0.027283      0.024067     -0.001663
     -6.15414      2.05138      0.00000        -0.000443      0.005701     -0.000443
     -0.00000     -2.05138      2.05138        -0.001493      0.012036     -0.016643
     -4.10276     -0.00000      0.00000         0.001324     -0.001475     -0.000508
     -4.10276      2.05138      2.05138        -0.000138      0.001172     -0.000138
     -6.15414     -4.10276      2.05138         0.000076     -0.000024     -0.000761
     -2.05138     -0.00000      2.05138        -0.000020     -0.007403     -0.000917
     -4.10276     -6.15414      2.05138         0.000188      0.000493      0.000188
     -4.10276     -4.10276      4.10276        -0.001833     -0.001337     -0.000032
     -2.05138     -8.20552      2.05138        -0.000009     -0.001129      0.001790
     -2.05138     -6.15414      4.10276         0.009296     -0.008241      0.009296
     -2.05138      2.05138      0.00000        -0.016764      0.011741     -0.001730
     -6.15414     -2.05138      4.10276        -0.002651      0.021853      0.024702
     -4.10276      4.10276      0.00000        -0.016643      0.012036     -0.001493
     -4.10276     -4.10276     -0.00000        -0.000761     -0.000024      0.000076
 -----------------------------------------------------------------------------------
    total drift:                               -0.000022      0.000243     -0.000022
```

## Frequencies at the wave vectors that the supercell holds, in THz

(−0.333, −0.333, −0.333): 1.44 1.44 3.79

(0.111, 0.444, 0.111): 1.53 1.83 4.01

(0.111, −0.222, −0.222): 1.73 1.73 3.54

(0.333, 0.000, −0.333): 2.01 3.40 3.49

(0.444, −0.222, 0.444): 2.22 2.90 3.95
